# Thermal conductivity of the lattice: Rb3SrCaCdCl9, polymorph S1114

The nominal charges in Rb3SrCaCdCl9 are Rb +1, Sr +2, Ca +2, Cd +2 and Cl -1.

Thermal conductivity of the lattice of polymorph S1114, from three-phonon and isotope scattering in the learned potential (phono3py, relaxation times, with the terms between branches)
| T (K) | Mean over directions (W/(m K)) | Share from coherence between branches |
| --- | --- | --- |
| 100 | 0.440 | 78% |
| 200 | 0.462 | 85% |
| 300 | 0.441 | 88% |
| 600 | 0.380 | 93% |
| 900 | 0.335 | 94% |

At 300 K, in W/(m K)
| Mean | Error bar | Along a | Along b | Along c | Mean with 30 nm grains |
| --- | --- | --- | --- | --- | --- |
| 0.441 | ±0.018 | 0.443 | 0.465 | 0.420 | 0.440 |

Sources of the error bar of S1114, added in quadrature
| Source | Arithmetic | Change (W/(m K)) |
| --- | --- | --- |
| Mesh, carried on to an endless one | (0.441 − 0.435)/(∛(75/32) − 1) | 0.018 |
| Range of the constants | 0.435 − 0.435 | 0.000 |

Diffusivity κ/C and effusivity √(κC) of S1114, from the mean conductivity and the harmonic heat capacity
| T (K) | κ (W/(m K)) | C (MJ/(m³ K)) | Diffusivity (mm²/s) | Effusivity (W √s/(m² K)) |
| --- | --- | --- | --- | --- |
| 100 | 0.440 | 1.06 | 0.415 | 680 |
| 300 | 0.441 | 1.35 | 0.327 | 770 |
| 600 | 0.380 | 1.39 | 0.274 | 730 |

The modes of S1114 at 300 K, with medians weighted by the heat carried as particles
| Median frequency (THz) | Speed (km/s) | Lifetime (ps) | Mean free path (nm) |
| --- | --- | --- | --- |
| 5.2 | 1.10 | 0.44 | 0.46 |

Anharmonicity of S1114
| T (K) | Width ÷ frequency, capped at 100%, mean by heat capacity | Heat capacity in overdamped modes | Anharmonic share of the rms force |
| --- | --- | --- | --- |
| 100 | 7.8% | 0.2% | 24% |
| 300 | 19.6% | 1.7% | 55% |
| 600 | 35.4% | 6.1% | 82% |

Limits and warnings
The bar is the mean's alone, and covers the mesh and the range of the third-order constants, but those constants weren't tested against DFT for S1114. It doesn't cover the harmonic supercell's size, four-phonon scattering, the shift of frequencies with temperature or defects, which may matter more.
In S1114 the modes' widths at 300 K average 20% of their frequencies, counting none as over 100%, and modes wider than their frequency hold 1.7% of the heat capacity. The theory takes the widths to be small, so the value is far rougher than its bar.
In S1114 55% of the rms force at 300 K isn't harmonic, so its values at that temperature and above are rough.
No separate long-range electric term is added to the phonons, so the splitting of longitudinal from transverse optical modes is missing at Γ and rough near it.
The values are for a perfect crystal, and assume that the phase survives at each temperature.

Wall time and hardware
The test of anharmonicity, the third-order constants and phono3py's three runs, in the learned potential, for S1114 (60 atoms in the cell): 2,349 s on one H100 and 20 CPU cores, both shared with up to five other calculations.






Further known sources of error: the Lorentzian lines, which overstate the terms between branches.